# Thermal expansion and heat capacity: CeV3SbF20, polymorph S9

The nominal charges in CeV3SbF20 are Ce +3, V +4, Sb +5 and F -1.

The phonons here are calculated in the learned interatomic potential that was used for the structure search.

## Polymorph S9

The structure (P1, 50 atoms) was taken from DFT and relaxed again in the learned potential, since phonons need a structure at rest in the forces that are used. Its volume went from 14.150 to 14.265 Å³ per atom, a change of 0.8%, and the furthest that an atom moved within the cell was 0.099 Å. The conventional cell is then a = 8.188, b = 8.703 and c = 11.269 Å, with α = 96.6°, β = 109.7° and γ = 104.7°.

The force constants come from moving each of the 50 atoms of the primitive cell by ±0.02 Å along three axes, in a supercell of 3050 atoms whose shortest repeat is 36.6 Å. On a mesh of 8×8×6 wave vectors, which avoids Γ, the frequencies reach 25.80 THz and average 9.41 THz. The lowest is 0.15 THz, so none is imaginary.

The harmonic modes give the following.

| T (K) | Heat capacity at a fixed cell (J/(K mol of atoms)) | Vibrational entropy (J/(K mol of atoms)) |
| --- | --- | --- |
| 50 | 4.79 | 2.97 |
| 100 | 10.25 | 8.06 |
| 150 | 14.07 | 12.98 |
| 200 | 16.73 | 17.42 |
| 250 | 18.63 | 21.37 |
| 300 | 20.00 | 24.89 |
| 350 | 21.00 | 28.05 |
| 400 | 21.75 | 30.91 |
| 450 | 22.32 | 33.50 |
| 500 | 22.75 | 35.88 |
| 600 | 23.35 | 40.08 |
| 700 | 23.75 | 43.71 |
| 800 | 24.01 | 46.90 |
| 900 | 24.20 | 49.74 |
| 1000 | 24.33 | 52.30 |

As a test, six supercells were drawn from the harmonic phonons' own distribution of displacements, with zero-point motion. This is the rms force that the harmonic constants miss in them, as a share of the whole, at the first of 100, 300 and 600 K where it passes 40%. The test's supercell is smaller than the phonons', and has harmonic constants of its own. A large share need not shift an element's mean frequency much.

| T (K) | All atoms of S9 | F | V | Sb | Ce |
| --- | --- | --- | --- | --- | --- |
| 300 | 38% | 42% | 32% | 32% | 41% |
| 600 | 50% | 55% | 43% | 37% | 49% |

Polymorph S9's thermal expansion couldn't be calculated. To first order, warming to 300 K would strain it by 0.6% in the mean and 3.1% along one direction, and that theory is used only up to 1.7% and 3%. The potential has no spins, so magnetic order, its heat capacity and its coupling to the lattice are left out. In S9 50% of the rms force at 600 K isn't harmonic, so its values at that temperature and above are rough. For F in S9 42% of the rms force isn't harmonic at 300 K, so that element's motion is rough from there. No separate long-range electric term is added to the phonons, so the splitting of longitudinal from transverse optical modes is missing at Γ and rough near it. Values above room temperature assume that the phase survives.
